# A shear to the peak of the stress for S2: KLuBr4

Its self-consistent runs. A gap that is reported also takes in k-points off these meshes
| Program | Functional | Cutoff (eV) | Cell | Å³/atom | k-points | Energy (eV) | Band edges on its mesh (eV) | Pressure (GPa) | Largest force (eV/Å) |
| --- | --- | --- | --- | --- | --- | --- | --- | --- | --- |
| Our DFT code | r2scan+rvv10 | 500 | K4Lu4Br16 | 33.691 | 10 | −109843.32526 | 2.3512 7.0566 | −0.083 | 0.0008 |
| Our DFT code | r2scan+rvv10 | 500 | K4Lu4Br16 | 34.028 | 10 | −109843.31352 | 2.2672 6.9785 | −0.241 | 0.0021 |
| Our DFT code | r2scan+rvv10 | 500 | K4Lu4Br16 | 34.028 | 10 | −109843.31292 | 2.2371 6.9865 | −0.214 | 0.0004 |
| Our DFT code | r2scan+rvv10 | 500 | K4Lu4Br16 | 34.028 | 10 | −109843.31764 | 2.2455 6.9725 | −0.194 | 0.0025 |
| Our DFT code | r2scan+rvv10 | 500 | K4Lu4Br16 | 33.481 | 10 | −109843.32674 | 2.4198 7.1034 | 0.006 | 0.0007 |
| Our DFT code | r2scan+rvv10 | 500 | K4Lu4Br16 | 33.495 | 10 | −109843.32674 | 2.4152 7.0998 | −0.001 | 0.0004 |
| Our DFT code | r2scan+rvv10 | 500 | K4Lu4Br16 | 32.911 | 10 | −109843.27773 | 2.6189 7.2326 | 0.283 | 0.0008 |
| Our DFT code | r2scan+rvv10 | 500 | K4Lu4Br16 | 33.522 | 10 | −109843.29106 | 2.4192 7.0859 | 0.014 | 0.0011 |
| Our DFT code | r2scan+rvv10 | 500 | K4Lu4Br16 | 33.538 | 10 | −109843.29131 | 2.4161 7.0837 | 0.002 | 0.0015 |
| Our DFT code | r2scan+rvv10 | 500 | K4Lu4Br16 | 33.594 | 10 | −109843.15122 | 2.4250 7.0707 | 0.092 | 0.0015 |
| Our DFT code | r2scan+rvv10 | 500 | K4Lu4Br16 | 33.833 | 10 | −109843.15476 | 2.3488 7.0094 | 0.005 | 0.0007 |
| Our DFT code | r2scan+rvv10 | 500 | K4Lu4Br16 | 33.864 | 10 | −109843.15442 | 2.3360 7.0014 | −0.002 | 0.0013 |
| Our DFT code | r2scan+rvv10 | 500 | K4Lu4Br16 | 34.185 | 10 | −109842.91771 | 2.3480 6.9246 | 0.076 | 0.0020 |
| Our DFT code | r2scan+rvv10 | 500 | K4Lu4Br16 | 34.430 | 10 | −109842.92018 | 2.2582 6.8585 | 0.004 | 0.0018 |
| Our DFT code | r2scan+rvv10 | 500 | K4Lu4Br16 | 34.468 | 10 | −109842.91876 | 2.2454 6.8488 | −0.002 | 0.0025 |
| Our DFT code | r2scan+rvv10 | 500 | K4Lu4Br16 | 35.049 | 10 | −109842.62811 | 2.1529 6.6770 | 0.032 | 0.0016 |
| Our DFT code | r2scan+rvv10 | 500 | K4Lu4Br16 | 35.231 | 10 | −109842.63289 | 2.0531 6.6104 | 0.023 | 0.0005 |
| Our DFT code | r2scan+rvv10 | 500 | K4Lu4Br16 | 35.537 | 10 | −109842.63482 | 1.8859 6.5040 | 0.063 | 0.0011 |
| Our DFT code | r2scan+rvv10 | 500 | K4Lu4Br16 | 35.865 | 10 | −109842.63122 | 1.7759 6.4260 | 0.021 | 0.0007 |
| Our DFT code | r2scan+rvv10 | 500 | K4Lu4Br16 | 35.905 | 10 | −109842.63209 | 1.7648 6.4187 | 0.007 | 0.0012 |
| Our DFT code | r2scan+rvv10 | 500 | K4Lu4Br16 | 35.910 | 10 | −109842.63372 | 1.7608 6.4178 | 0.004 | 0.0013 |
| Our DFT code | r2scan+rvv10 | 500 | K4Lu4Br16 | 35.920 | 10 | −109842.63554 | 1.7576 6.4169 | −0.003 | 0.0017 |
| Our DFT code | r2scan+rvv10 | 500 | K4Lu4Br16 | 35.915 | 10 | −109842.63494 | 1.7587 6.4168 | 0.001 | 0.0016 |
| Our DFT code | r2scan+rvv10 | 500 | K4Lu4Br16 | 34.169 | 10 | −109843.04674 | 2.2862 6.9247 | −0.007 | 0.0015 |
| Our DFT code | r2scan+rvv10 | 500 | K4Lu4Br16 | 34.144 | 10 | −109843.04722 | 2.2949 6.9310 | −0.002 | 0.0014 |
| Our DFT code | r2scan+rvv10 | 500 | K4Lu4Br16 | 34.761 | 10 | −109842.77653 | 2.2030 6.7650 | 0.012 | 0.0021 |
| Our DFT code | r2scan+rvv10 | 500 | K4Lu4Br16 | 34.835 | 10 | −109842.77373 | 2.1730 6.7416 | 0.001 | 0.0013 |
| Our DFT code | r2scan+rvv10 | 500 | K4Lu4Br16 | 34.867 | 10 | −109842.77106 | 2.1598 6.7301 | −0.000 | 0.0014 |
| Our DFT code | r2scan+rvv10 | 500 | K4Lu4Br16 | 34.670 | 10 | −109842.84590 | 2.2029 6.7893 | −0.003 | 0.0007 |
| Our DFT code | r2scan+rvv10 | 500 | K4Lu4Br16 | 35.059 | 10 | −109842.69811 | 2.1104 6.6689 | 0.006 | 0.0011 |
| Our DFT code | r2scan+rvv10 | 500 | K4Lu4Br16 | 35.135 | 10 | −109842.69321 | 2.0722 6.6403 | 0.008 | 0.0013 |
| Our DFT code | r2scan+rvv10 | 500 | K4Lu4Br16 | 35.229 | 10 | −109842.68793 | 2.0278 6.6073 | 0.010 | 0.0018 |
| Our DFT code | r2scan+rvv10 | 500 | K4Lu4Br16 | 35.292 | 10 | −109842.68569 | 2.0022 6.5889 | 0.004 | 0.0009 |
